# A shear to the peak of the stress for F1-1: Zn4Cu5Si2

Its self-consistent runs, the preliminary ones and those for corrections included. Energies and band edges depend on the cutoff and k-points, and different programs and functionals share no zero
| Program | Functional | Cutoff (eV) | Cell | Å³/atom | k-points | Energy (eV) | Pressure (GPa) | Largest force (eV/Å) |
| --- | --- | --- | --- | --- | --- | --- | --- | --- |
| Our DFT code | r2scan+rvv10 | 500 | Cu10Zn8Si4 | 12.665 | 48 | −95454.11230 | −0.000 | 0.0021 |
| Our DFT code | r2scan+rvv10 | 500 | Cu10Zn8Si4 | 12.665 | 99 | −95454.10231 | 0.001 | 0.0141 |
| Our DFT code | r2scan+rvv10 | 500 | Cu10Zn8Si4 | 12.665 | 122 | −95454.09602 | 0.105 | 0.0014 |
| Our DFT code | r2scan+rvv10 | 500 | Cu10Zn8Si4 | 12.792 | 122 | −95454.07515 | −1.233 | 0.0012 |
| Our DFT code | r2scan+rvv10 | 500 | Cu10Zn8Si4 | 12.792 | 122 | −95454.07707 | −1.209 | 0.0008 |
| Our DFT code | r2scan+rvv10 | 500 | Cu10Zn8Si4 | 12.792 | 122 | −95454.08037 | −1.171 | 0.0012 |
| Our DFT code | r2scan+rvv10 | 500 | Cu10Zn8Si4 | 12.665 | 122 | −95454.09275 | 0.165 | 0.0006 |
| Our DFT code | r2scan+rvv10 | 500 | Cu10Zn8Si4 | 12.665 | 122 | −95454.09467 | 0.124 | 0.0002 |
| Our DFT code | r2scan+rvv10 | 500 | Cu10Zn8Si4 | 12.678 | 122 | −95454.09736 | −0.005 | 0.0008 |
| Our DFT code | r2scan+rvv10 | 500 | Cu10Zn8Si4 | 12.678 | 122 | −95454.09736 | 0.001 | 0.0009 |
| Our DFT code | r2scan+rvv10 | 500 | Cu10Zn8Si4 | 12.715 | 122 | −95454.04005 | −0.028 | 0.0002 |
| Our DFT code | r2scan+rvv10 | 500 | Cu10Zn8Si4 | 12.713 | 122 | −95454.04259 | 0.020 | 0.0002 |
| Our DFT code | r2scan+rvv10 | 500 | Cu10Zn8Si4 | 12.714 | 122 | −95454.04264 | 0.003 | 0.0009 |
| Our DFT code | r2scan+rvv10 | 500 | Cu10Zn8Si4 | 12.690 | 122 | −95454.08231 | 0.009 | 0.0017 |
| Our DFT code | r2scan+rvv10 | 500 | Cu10Zn8Si4 | 12.690 | 122 | −95454.08266 | 0.004 | 0.0006 |
| Our DFT code | r2scan+rvv10 | 500 | Cu10Zn8Si4 | 12.691 | 122 | −95454.08266 | 0.000 | 0.0006 |
| Our DFT code | r2scan+rvv10 | 500 | Cu10Zn8Si4 | 12.704 | 122 | −95454.06308 | 0.004 | 0.0002 |
| Our DFT code | r2scan+rvv10 | 500 | Cu10Zn8Si4 | 12.704 | 122 | −95454.06310 | −0.002 | 0.0016 |
| Our DFT code | r2scan+rvv10 | 500 | Cu10Zn8Si4 | 12.718 | 122 | −95454.04220 | −0.022 | 0.0001 |
| Our DFT code | r2scan+rvv10 | 500 | Cu10Zn8Si4 | 12.717 | 122 | −95454.04258 | −0.021 | 0.0002 |
| Our DFT code | r2scan+rvv10 | 500 | Cu10Zn8Si4 | 12.715 | 122 | −95454.04260 | 0.001 | 0.0009 |
| Our DFT code | r2scan+rvv10 | 500 | Cu10Zn8Si4 | 12.726 | 122 | −95454.01836 | 0.012 | 0.0003 |
| Our DFT code | r2scan+rvv10 | 500 | Cu10Zn8Si4 | 12.728 | 122 | −95454.01912 | −0.003 | 0.0003 |
| Our DFT code | r2scan+rvv10 | 500 | Cu10Zn8Si4 | 12.728 | 122 | −95454.01915 | 0.000 | 0.0017 |
| Our DFT code | r2scan+rvv10 | 500 | Cu10Zn8Si4 | 12.741 | 122 | −95453.99194 | −0.007 | 0.0008 |
| Our DFT code | r2scan+rvv10 | 500 | Cu10Zn8Si4 | 12.741 | 122 | −95453.99210 | 0.001 | 0.0019 |
| Our DFT code | r2scan+rvv10 | 500 | Cu10Zn8Si4 | 12.753 | 122 | −95453.95961 | 0.004 | 0.0009 |
| Our DFT code | r2scan+rvv10 | 500 | Cu10Zn8Si4 | 12.754 | 122 | −95453.95992 | 0.002 | 0.0019 |
| Our DFT code | r2scan+rvv10 | 500 | Cu10Zn8Si4 | 12.767 | 122 | −95453.92142 | 0.016 | 0.0009 |
| Our DFT code | r2scan+rvv10 | 500 | Cu10Zn8Si4 | 12.768 | 122 | −95453.92136 | −0.000 | 0.0010 |
| Our DFT code | r2scan+rvv10 | 500 | Cu10Zn8Si4 | 12.783 | 122 | −95453.87521 | 0.006 | 0.0007 |
| Our DFT code | r2scan+rvv10 | 500 | Cu10Zn8Si4 | 12.783 | 122 | −95453.87499 | 0.000 | 0.0014 |
| Our DFT code | r2scan+rvv10 | 500 | Cu10Zn8Si4 | 12.797 | 122 | −95453.82146 | 0.006 | 0.0008 |
| Our DFT code | r2scan+rvv10 | 500 | Cu10Zn8Si4 | 12.811 | 122 | −95453.76189 | 0.012 | 0.0010 |
| Our DFT code | r2scan+rvv10 | 500 | Cu10Zn8Si4 | 12.813 | 122 | −95453.76228 | −0.001 | 0.0013 |
| Our DFT code | r2scan+rvv10 | 500 | Cu10Zn8Si4 | 12.829 | 122 | −95453.70091 | −0.010 | 0.0008 |
| Our DFT code | r2scan+rvv10 | 500 | Cu10Zn8Si4 | 12.828 | 122 | −95453.70137 | 0.001 | 0.0023 |
| Our DFT code | r2scan+rvv10 | 500 | Cu10Zn8Si4 | 12.889 | 122 | −95453.46729 | −0.090 | 0.0004 |
| Our DFT code | r2scan+rvv10 | 500 | Cu10Zn8Si4 | 12.879 | 122 | −95453.46681 | 0.002 | 0.0011 |
| Our DFT code | r2scan+rvv10 | 500 | Cu10Zn8Si4 | 12.879 | 122 | −95453.46753 | −0.003 | 0.0017 |
| Our DFT code | r2scan+rvv10 | 500 | Cu10Zn8Si4 | 12.930 | 122 | −95453.20591 | −0.079 | 0.0024 |
| Our DFT code | r2scan+rvv10 | 500 | Cu10Zn8Si4 | 12.923 | 122 | −95453.20798 | −0.015 | 0.0075 |
| Our DFT code | r2scan+rvv10 | 500 | Cu10Zn8Si4 | 12.922 | 122 | −95453.20821 | −0.001 | 0.0081 |
| Our DFT code | r2scan+rvv10 | 500 | Cu10Zn8Si4 | 12.854 | 122 | −95453.58622 | 0.008 | 0.0003 |
| Our DFT code | r2scan+rvv10 | 500 | Cu10Zn8Si4 | 12.855 | 122 | −95453.58717 | −0.001 | 0.0009 |
| Our DFT code | r2scan+rvv10 | 500 | Cu10Zn8Si4 | 12.900 | 122 | −95453.33340 | 0.025 | 0.0059 |
| Our DFT code | r2scan+rvv10 | 500 | Cu10Zn8Si4 | 12.902 | 122 | −95453.33260 | 0.004 | 0.0055 |
| Our DFT code | r2scan+rvv10 | 500 | Cu10Zn8Si4 | 12.891 | 122 | −95453.40052 | 0.005 | 0.0030 |
| Our DFT code | r2scan+rvv10 | 500 | Cu10Zn8Si4 | 12.891 | 122 | −95453.40031 | 0.004 | 0.0030 |
| Our DFT code | r2scan+rvv10 | 500 | Cu10Zn8Si4 | 12.912 | 122 | −95453.26819 | 0.010 | 0.0033 |
